# Self-consistent phonons for S942: CeTm3Ga2

Its self-consistent runs, the preliminary ones and those for corrections included. Energies and band edges depend on the program, functional, cutoff and k-points. Identical rows are listed once. This build of our DFT code has its own zero of energy, so its totals and levels can't be compared with an earlier build's, and its gaps can differ too
| Program | Functional | Cutoff (eV) | Cell | Å³/atom | k-points | Energy (eV) | Pressure (GPa) | Largest force (eV/Å) |
| --- | --- | --- | --- | --- | --- | --- | --- | --- |
| Our DFT code | pbesol (spin, Tm 4f in the core) | 500 | Ce2Tm6Ga4 | 23.983 | 12 | −60.59608 | −1.663 | 0.1429 |
| Our DFT code | pbesol (spin, Tm 4f in the core) | 500 | Ce2Tm6Ga4 | 23.275 | 30 | −60.67111 | −0.001 | 0.0011 |
| Our DFT code | pbesol (spin, Tm 4f in the core) | 500 | Ce2Tm6Ga4 | 23.275 | 30 | −60.67111 | −0.001 | 0.0005 |
| Our DFT code | pbesol (spin, Tm 4f in the core) | 500 | Ce2Tm6Ga4 | 23.275 | 72 | −60.67102 | 0.028 | 0.0042 |
| Our DFT code | pbesol (spin, Tm 4f in the core) | 500 | Ce2Tm6Ga4 | 23.275 | 48 | −60.66969 | 0.033 | 0.0062 |
| Our DFT code | pbesol (spin, Tm 4f in the core) | 500 | Ce8Tm24Ga16 | 24.033 | 12 | −236.86329 | 0.149 | 3.4843 |
| Our DFT code | pbesol (spin, Tm 4f in the core) | 500 | Ce8Tm24Ga16 | 24.033 | 12 | −238.96427 | −0.811 | 1.5334 |
| Our DFT code | pbesol (spin, Tm 4f in the core) | 500 | Ce8Tm24Ga16 | 24.033 | 12 | −237.69629 | −0.504 | 2.1329 |
| Our DFT code | pbesol (spin, Tm 4f in the core) | 500 | Ce8Tm24Ga16 | 24.033 | 12 | −238.59696 | −0.714 | 2.6053 |
| Our DFT code | pbesol (spin, Tm 4f in the core) | 500 | Ce8Tm24Ga16 | 24.033 | 12 | −238.11375 | −0.213 | 2.3278 |
| Our DFT code | pbesol (spin, Tm 4f in the core) | 500 | Ce8Tm24Ga16 | 24.033 | 12 | −238.11376 | −0.213 | 2.3278 |
| Our DFT code | pbesol (spin, Tm 4f in the core) | 500 | Ce8Tm24Ga16 | 24.033 | 12 | −238.95407 | −0.724 | 1.6195 |
| Our DFT code | pbesol (spin, Tm 4f in the core) | 500 | Ce8Tm24Ga16 | 24.033 | 12 | −236.81399 | 0.033 | 3.5933 |
| Our DFT code | pbesol (spin, Tm 4f in the core) | 500 | Ce8Tm24Ga16 | 24.033 | 12 | −239.02298 | −0.535 | 1.9139 |
| Our DFT code | pbesol (spin, Tm 4f in the core) | 500 | Ce8Tm24Ga16 | 24.033 | 12 | −238.76058 | −0.841 | 1.5571 |
| Our DFT code | pbesol (spin, Tm 4f in the core) | 500 | Ce8Tm24Ga16 | 24.033 | 12 | −239.15871 | −0.908 | 1.9355 |
| Our DFT code | pbesol (spin, Tm 4f in the core) | 500 | Ce8Tm24Ga16 | 24.033 | 12 | −238.83829 | −0.681 | 1.6963 |
| Our DFT code | pbesol (spin, Tm 4f in the core) | 500 | Ce8Tm24Ga16 | 24.033 | 12 | −236.62453 | −0.211 | 2.0205 |
